# Thermal conductivity of the lattice: Na4Tl2Zn12Ag3Hg3Au36, polymorph S1779

The nominal charges in Na4Tl2Zn12Ag3Hg3Au36 are Na +1, Tl +1, Zn +2, Ag +1, Hg +1 and Au -1.

Thermal conductivity of the lattice of polymorph S1779, from three-phonon and isotope scattering in the learned potential (phono3py, relaxation times, with the terms between branches)
| T (K) | Mean over directions (W/(m K)) | Share from coherence between branches |
| --- | --- | --- |
| 100 | 1.53 | 31% |
| 200 | 0.997 | 49% |
| 300 | 0.794 | 58% |
| 600 | 0.550 | 70% |
| 900 | 0.449 | 75% |

At 300 K, in W/(m K)
| Mean | Error bar | Along a | Along b | Along c | Mean with 30 nm grains |
| --- | --- | --- | --- | --- | --- |
| 0.79 | ±0.13 | 0.772 | 0.805 | 0.815 | 0.707 |

Sources of the error bar of S1779, added in quadrature
| Source | Arithmetic | Change (W/(m K)) |
| --- | --- | --- |
| Mesh, carried on to an endless one | (0.794 − 0.752)/(∛(64/27) − 1) | 0.126 |
| Range of the constants | 0.769 − 0.752 | 0.017 |

Diffusivity κ/C and effusivity √(κC) of S1779, from the mean conductivity and the harmonic heat capacity
| T (K) | κ (W/(m K)) | C (MJ/(m³ K)) | Diffusivity (mm²/s) | Effusivity (W √s/(m² K)) |
| --- | --- | --- | --- | --- |
| 100 | 1.53 | 2.02 | 0.760 | 1760 |
| 300 | 0.794 | 2.42 | 0.328 | 1390 |
| 600 | 0.550 | 2.47 | 0.222 | 1170 |

The modes of S1779 at 300 K, with medians weighted by the heat carried as particles
| Median frequency (THz) | Speed (km/s) | Lifetime (ps) | Mean free path (nm) |
| --- | --- | --- | --- |
| 0.8 | 1.33 | 4.7 | 6.9 |

Anharmonicity of S1779
| T (K) | Width ÷ frequency, capped at 100%, mean by heat capacity | Heat capacity in overdamped modes | Anharmonic share of the rms force |
| --- | --- | --- | --- |
| 100 | 1.6% | 0.0% | 19% |
| 300 | 4.7% | 0.0% | 31% |
| 600 | 9.4% | 0.0% | 44% |

Limits and warnings
The bar is the mean's alone, and covers the mesh and the range of the third-order constants, but those constants weren't tested against DFT for S1779. It doesn't cover the harmonic supercell's size, four-phonon scattering, the shift of frequencies with temperature or defects, which may matter more.
This is the lattice's part alone. If it is a metal, as in the DFT that relaxed it, the electrons carry heat too and scatter the phonons, and both are left out.
In S1779 44% of the rms force at 600 K isn't harmonic, so its values at that temperature and above are rough.
No separate long-range electric term is added to the phonons, so the splitting of longitudinal from transverse optical modes is missing at Γ and rough near it.
The values are for a perfect crystal, and assume that the phase survives at each temperature.

Wall time and hardware
The test of anharmonicity, the third-order constants and phono3py's three runs, in the learned potential, for S1779 (60 atoms in the cell): 1,602 s on one H100 and 20 CPU cores, both shared with up to five other calculations.




Further known sources of error: the mesh of k-points or wave vectors.